# The study of a defect in HSE06 for S7: PoGeO3

Its other runs
| Program | Run | Functional | Cutoff or basis | Atoms | k-mesh | Charge | Energy (eV) | Levels round the gap (eV) |
| --- | --- | --- | --- | --- | --- | --- | --- | --- |
| VASP | supercell | pbesol | 420 eV | 80 | one point |  | −486.07172 | 5.279 5.398 6.262 6.865 |
| VASP | supercell | pbesol | 420 eV | 81 | one point | +1 | −495.32157 | 5.327 5.445 6.285 6.905 |
| VASP | supercell | pbesol | 420 eV | 81 | one point | +1 | −495.75477 | 5.309 5.440 6.263 6.851 |
| VASP | supercell | pbesol | 420 eV | 81 | one point | +1 | −495.70320 | 5.286 5.408 6.266 6.851 |
| VASP | supercell | pbesol | 420 eV | 81 | one point | +1 | −495.32644 | 5.324 5.441 6.286 6.904 |
| VASP | supercell | pbesol | 420 eV | 81 | one point | -1 | −482.15536 | 5.356 5.731 6.539 6.901 |
| VASP | supercell | pbesol | 420 eV | 81 | one point | -1 | −482.28057 | 5.365 6.133 6.537 6.893 |
| VASP | supercell | pbesol | 420 eV | 81 | one point | -1 | −482.25684 | 5.340 6.247 6.727 6.922 |
| VASP | supercell | pbesol | 420 eV | 81 | one point | -1 | −482.27951 | 5.351 6.183 6.597 6.902 |
| VASP | supercell | pbesol | 420 eV | 81 | one point |  | −489.51907 | 5.427 6.218 6.829 6.902; 5.298 5.455 6.288 6.876 |
| VASP | supercell | pbesol | 420 eV | 81 | one point |  | −487.97286 | 5.358 5.664 6.522 6.868; 5.270 5.383 5.909 6.584 |
| VASP | supercell | r2scan+rvv10 | 420 eV | 80 | one point |  | −1551.14921 | 5.072 5.226 6.302 6.901 |
| VASP | supercell | r2scan+rvv10 | 420 eV | 81 | one point | +1 | −1560.82026 | 5.110 5.274 6.304 6.889 |
| VASP | supercell | r2scan+rvv10 | 420 eV | 81 | one point | -1 | −1547.31801 | 5.175 5.594 6.565 6.946 |
| VASP | supercell | r2scan+rvv10 | 420 eV | 81 | one point |  | −1553.55190 | 5.180 6.012 6.570 6.942; 5.060 5.204 6.305 6.740 |
| VASP | supercell | hse06 | 420 eV | 81 | one point | +1 | −587.78009 | 4.770 4.952 6.419 7.036 |
| VASP | supercell | hse06 | 420 eV | 80 | one point |  | −577.52377 | 4.726 4.897 6.415 7.045 |
| VASP | supercell | hse06 | 420 eV | 81 | one point |  | −581.54186 | 4.920 6.082 6.941 7.024; 4.751 4.968 6.475 7.079 |
